# Searches of neighbouring compositions: KGdAl8O14

DFT here is VASP in r²SCAN+rVV10. “The potential” is a learned interatomic potential.

KAl3O5, as DFT relaxed it:
P2/c; a 6.814, b 5.611, c 5.002, α 90.0, β 90.6, γ 90.0
K 2e 0.000 0.152 0.750
Al 4g 0.744 0.646 0.744
Al 2f 0.500 0.868 0.250
O 4g 0.327 0.626 0.099
O 4g 0.350 0.887 0.571
O 2e 0.000 0.328 0.250
K has 10 O at 2.67–2.96 Å; Al has 4 or 6 O at 1.75–1.95 Å.

The relaxation of KAl3O5 on the coarser k-mesh, printed by the script:
step   energy/eV  volume/Å³  force/(eV/Å)  pressure/GPa  cycles
   1  -170.49611    190.823        0.0725          0.55      12
   2  -170.49809    191.231        0.0057         0.012      11

VASP's OSZICAR for KAl3O5, on the final 5×4×4 k-mesh:
       N       E                     dE             d eps       ncg     rms          rms(c)
DAV:   1    -0.170506917867E+03   -0.17051E+03   -0.33373E+00  6368   0.140E+01    0.372E+00
DAV:   2    -0.170503543130E+03    0.33747E-02   -0.16845E-01  8200   0.311E+00    0.296E+00
DAV:   3    -0.170500148965E+03    0.33942E-02   -0.39571E-02  7496   0.135E+00    0.135E+00
DAV:   4    -0.170498935185E+03    0.12138E-02   -0.65251E-03  7624   0.700E-01    0.264E-01
DAV:   5    -0.170498813355E+03    0.12183E-03   -0.35601E-04  7896   0.130E-01    0.134E-01
DAV:   6    -0.170498751700E+03    0.61655E-04   -0.49326E-05  6840   0.512E-02    0.426E-02
DAV:   7    -0.170498745734E+03    0.59659E-05   -0.28513E-05  6528   0.370E-02    0.197E-02
DAV:   8    -0.170498729918E+03    0.15816E-04   -0.37989E-06  3936   0.187E-02    0.125E-02
DAV:   9    -0.170498738884E+03   -0.89660E-05   -0.17934E-06  3832   0.178E-02    0.454E-03
DAV:  10    -0.170498736491E+03    0.23932E-05   -0.57274E-07  3672   0.588E-03
   1 F= -.17049874E+03 E0= -.17049874E+03  d E =-.230545E-23

K2Al4O7, as DFT relaxed it:
C2/c; a 9.710, b 5.493, c 14.382, α 90.0, β 103.9, γ 90.0
K 8f 0.704 0.388 0.312
Al 8f 0.917 0.878 0.430
Al 8f 0.560 0.122 0.861
O 8f 0.531 0.147 0.135
O 8f 0.741 0.936 0.382
O 4e 0.500 0.264 0.750
O 8f 0.527 0.349 0.942
K has 8 O at 2.67–3.17 Å; Al has 4 O at 1.71–1.82 Å.

The relaxation of K2Al4O7 on the coarser k-mesh, printed by the script:
step   energy/eV  volume/Å³  force/(eV/Å)  pressure/GPa  cycles
   1  -245.39766    372.334        0.0899         0.315      11
   2  -245.36309    364.934        0.0685         1.846      12
   3  -245.40028    372.391        0.0248        -0.158      14

VASP's OSZICAR for K2Al4O7, on the final 5×5×2 k-mesh:
       N       E                     dE             d eps       ncg     rms          rms(c)
DAV:   1    -0.245420311780E+03   -0.24542E+03   -0.48872E+00  7104   0.131E+01    0.453E+00
DAV:   2    -0.245409080044E+03    0.11232E-01   -0.26281E-01  9312   0.333E+00    0.377E+00
DAV:   3    -0.245404185667E+03    0.48944E-02   -0.48754E-02  8528   0.111E+00    0.214E+00
DAV:   4    -0.245401965623E+03    0.22200E-02   -0.74907E-03  8880   0.560E-01    0.616E-01
DAV:   5    -0.245402103894E+03   -0.13827E-03   -0.84263E-04  8432   0.201E-01    0.281E-01
DAV:   6    -0.245401745455E+03    0.35844E-03   -0.46386E-04  8760   0.130E-01    0.161E-01
DAV:   7    -0.245401988837E+03   -0.24338E-03   -0.12756E-04  7872   0.758E-02    0.137E-01
DAV:   8    -0.245401944104E+03    0.44733E-04   -0.10576E-05  4952   0.233E-02    0.847E-02
DAV:   9    -0.245401926892E+03    0.17212E-04   -0.81655E-06  3992   0.418E-02    0.602E-02
DAV:  10    -0.245401885821E+03    0.41071E-04   -0.30282E-06  3952   0.963E-03    0.119E-02
DAV:  11    -0.245401877993E+03    0.78279E-05   -0.10777E-06  3952   0.130E-02    0.317E-03
DAV:  12    -0.245401877624E+03    0.36933E-06   -0.47567E-07  3952   0.501E-03
   1 F= -.24540188E+03 E0= -.24540188E+03  d E =-.799364E-30

KAl7O11, as DFT relaxed it:
P21/m; a 8.041, b 5.784, c 9.090, α 90.0, β 115.3, γ 90.0
K 2e 0.583 0.750 0.504
Al 2e 0.682 0.750 0.910
Al 2e 0.317 0.750 0.090
Al 4f 0.041 0.501 0.207
Al 4f 0.339 0.501 0.804
Al 2e 0.005 0.750 0.500
O 4f 0.199 0.499 0.931
O 4f 0.446 0.500 0.217
O 2e 0.770 0.750 0.311
O 4f 0.917 0.502 0.591
O 2e 0.499 0.750 0.999
O 2e 0.861 0.750 0.833
O 2e 0.136 0.750 0.163
O 2e 0.229 0.750 0.690
K has 8 O at 2.76–3.01 Å; Al has 4 or 6 O at 1.72–1.98 Å.

The relaxation of KAl7O11 on the coarser k-mesh, printed by the script:
step   energy/eV  volume/Å³  force/(eV/Å)  pressure/GPa  cycles
   1  -359.98092    381.273        0.1038         0.803      11
   2  -359.98714    382.316        0.0043         0.099      10

VASP's OSZICAR for KAl7O11, on the final 4×3×3 k-mesh:
       N       E                     dE             d eps       ncg     rms          rms(c)
DAV:   1    -0.360033585055E+03   -0.36003E+03   -0.76508E+00  5848   0.155E+01    0.485E+00
DAV:   2    -0.360033868205E+03   -0.28315E-03   -0.38170E-01  7432   0.362E+00    0.453E+00
DAV:   3    -0.360022767214E+03    0.11101E-01   -0.91450E-02  6744   0.167E+00    0.221E+00
DAV:   4    -0.360020796617E+03    0.19706E-02   -0.12267E-02  6816   0.718E-01    0.286E-01
DAV:   5    -0.360020712227E+03    0.84390E-04   -0.10893E-03  6680   0.183E-01    0.180E-01
DAV:   6    -0.360020632084E+03    0.80143E-04   -0.12155E-04  7048   0.803E-02    0.855E-02
DAV:   7    -0.360020600188E+03    0.31896E-04   -0.93606E-05  6368   0.510E-02    0.315E-02
DAV:   8    -0.360020584461E+03    0.15727E-04   -0.75494E-06  3336   0.203E-02    0.135E-02
DAV:   9    -0.360020591849E+03   -0.73878E-05   -0.43124E-06  3216   0.189E-02
   1 F= -.36002059E+03 E0= -.36002059E+03  d E =-.103200E-25

KGdAl2O5, as DFT relaxed it:
P2/c; a 7.485, b 5.798, c 5.423, α 90.0, β 93.5, γ 90.0
K 2e 0.000 0.166 0.250
Gd 2f 0.500 0.194 0.250
Al 4g 0.769 0.658 0.228
O 4g 0.698 0.434 0.018
O 4g 0.672 0.095 0.597
O 2e 0.000 0.690 0.250
K has 10 O at 2.76–3.21 Å; Gd has 6 O at 2.29–2.44 Å; Al has 4 O at 1.74–1.79 Å.

The relaxation of KGdAl2O5 on the coarser k-mesh, printed by the script:
step   energy/eV  volume/Å³  force/(eV/Å)  pressure/GPa  cycles
   1  -240.17947    234.727        0.0914         0.343      25
   2   -240.1813    234.896        0.0196         -0.05      14
   3   -240.1816    234.938        0.0143        -0.059      15

VASP's OSZICAR for KGdAl2O5, on the final 4×4×3 k-mesh:
       N       E                     dE             d eps       ncg     rms          rms(c)
DAV:   1     0.224617131659E+04    0.22462E+04   -0.56355E+04  8130   0.197E+03
DAV:   2     0.336664606788E+03   -0.19095E+04   -0.17195E+04  9560   0.773E+02
DAV:   3    -0.211169726880E+03   -0.54783E+03   -0.50089E+03 11294   0.335E+02
DAV:   4    -0.288078405127E+03   -0.76909E+02   -0.74843E+02 12664   0.149E+02
DAV:   5    -0.292585144952E+03   -0.45067E+01   -0.44264E+01 13376   0.426E+01
DAV:   6    -0.292944003045E+03   -0.35886E+00   -0.35633E+00 13736   0.995E+00    0.910E+01
DAV:   7    -0.243037829472E+03    0.49906E+02   -0.33848E+01 12520   0.374E+01    0.567E+01
DAV:   8    -0.240501870843E+03    0.25360E+01   -0.14044E+01 13928   0.263E+01    0.719E+01
DAV:   9    -0.241235169738E+03   -0.73330E+00   -0.16594E+00 13160   0.103E+01    0.102E+02
DAV:  10    -0.239949343024E+03    0.12858E+01   -0.78494E+00 12728   0.331E+01    0.802E+01
DAV:  11    -0.240258324225E+03   -0.30898E+00   -0.24056E+00 13160   0.826E+00    0.876E+01
DAV:  12    -0.240278197749E+03   -0.19874E-01   -0.20970E-01 13864   0.300E+00    0.793E+01
DAV:  13    -0.240214174054E+03    0.64024E-01   -0.11403E-01 12536   0.459E+00    0.606E+01
DAV:  14    -0.240195597324E+03    0.18577E-01   -0.70723E-02 15032   0.212E+00    0.472E+01
DAV:  15    -0.240195923082E+03   -0.32576E-03   -0.10620E-02 13856   0.592E-01    0.451E+01
DAV:  16    -0.240191137155E+03    0.47859E-02   -0.50097E-03 13528   0.315E-01    0.518E+01
DAV:  17    -0.240190277320E+03    0.85984E-03   -0.10396E-03 15200   0.166E-01    0.525E+01
DAV:  18    -0.240180929696E+03    0.93476E-02   -0.11900E-02 12960   0.115E+00    0.481E+01
DAV:  19    -0.240180567162E+03    0.36253E-03   -0.60556E-03 13880   0.142E+00    0.363E+01
DAV:  20    -0.240181320042E+03   -0.75288E-03   -0.46308E-03 13136   0.764E-01    0.275E+01
DAV:  21    -0.240181279455E+03    0.40587E-04   -0.13361E-03 14312   0.588E-01    0.229E+01
DAV:  22    -0.240181443001E+03   -0.16355E-03   -0.36143E-03 12048   0.121E+00    0.123E+01
DAV:  23    -0.240181823398E+03   -0.38040E-03   -0.25018E-03 14224   0.454E-01    0.633E+00
DAV:  24    -0.240182024575E+03   -0.20118E-03   -0.32538E-04 13864   0.182E-01    0.399E+00
DAV:  25    -0.240182079436E+03   -0.54861E-04   -0.82391E-05 13352   0.778E-02    0.241E+00
DAV:  26    -0.240182098652E+03   -0.19216E-04   -0.33943E-05 11480   0.120E-01    0.853E-01
DAV:  27    -0.240182104549E+03   -0.58974E-05   -0.22982E-05  9824   0.630E-02    0.209E-01
DAV:  28    -0.240182108159E+03   -0.36094E-05   -0.10397E-05  6328   0.247E-02
   1 F= -.24018211E+03 E0= -.24018211E+03  d E =-.518278E-26  mag=    14.0000

The lowest states of the two searches for KAl5O8, in the potential:
group  atoms  Å³/atom  meV/atom
P-1       28    11.71       0.0
P-1       28    11.83      10.6
Cm        14    11.04      16.9
Cm        14    11.04      16.9
Cm        28    11.12      17.0
Cm        28    11.12      17.0
P2/c      56    11.04      17.1
P-1       28    11.04      17.2
P1        28    11.12      22.3
P2/m      28    10.98      26.0
C2        42    10.06      31.7
P-1       42     9.94      32.3

The lowest of them:
P-1; a 5.637, b 5.757, c 10.917, α 74.8, β 79.1, γ 75.2
K 2i 0.788 0.260 0.070
Al 2i 0.246 0.069 0.236
Al 2i 0.376 0.851 0.609
Al 2i 0.999 0.250 0.500
Al 2i 0.237 0.571 0.238
Al 2i 0.374 0.351 0.613
O 2i 0.007 0.933 0.627
O 2i 0.453 0.030 0.712
O 2i 0.784 0.630 0.850
O 2i 0.678 0.828 0.506
O 2i 0.009 0.437 0.626
O 2i 0.456 0.532 0.712
O 2i 0.800 0.128 0.847
O 2i 0.677 0.327 0.508
K has 7 O at 2.72–3.12 Å; Al has 4 or 6 O at 1.72–2.00 Å.

The lowest states of the two searches for KAl7O11, in the potential:
group  atoms  Å³/atom  meV/atom
P21/m     38    10.03       0.0
P21/m     38    10.03       0.0
Cm        38     9.96      19.1
Pm        38     9.95      20.9
Cm        19     9.55      21.5
P1        19     9.87      27.0
P1        19     9.87      27.0
P-1       38    10.43      30.8
Immm      19     9.25      34.7
Immm      19     9.25      34.7
P1        38    10.48      36.4
P-1       19     9.82      36.6

The lowest of them:
P21/m; a 8.040, b 5.773, c 9.081, α 90.0, β 115.2, γ 90.0
K 2e 0.584 0.250 0.504
Al 2e 0.682 0.250 0.910
Al 2e 0.317 0.250 0.089
Al 4f 0.041 0.001 0.207
Al 4f 0.340 0.001 0.804
Al 2e 0.005 0.250 0.500
O 4f 0.199 0.999 0.931
O 4f 0.445 0.001 0.217
O 2e 0.770 0.250 0.311
O 4f 0.918 0.002 0.592
O 2e 0.499 0.250 0.999
O 2e 0.862 0.250 0.833
O 2e 0.136 0.250 0.163
O 2e 0.230 0.250 0.690
K has 8 O at 2.74–3.01 Å; Al has 4 or 6 O at 1.72–1.98 Å.

The lowest states of the two searches for KAl3O5, in the potential:
group  atoms  Å³/atom  meV/atom
P2/c      18    10.60       0.0
P2/c      18    10.60       0.0
P21/m     18    11.24       3.8
P2/m      27    10.29      16.8
P2/m      27    10.29      16.8
P2/m       9    10.66      17.3
P2/m       9    10.66      17.3
Cmmm      18    10.69      27.2
Pmma      18    10.62      30.1
Pmma      18    10.62      30.1
Cmce      36    10.78      31.9
Pbcm      36    10.78      31.9

The lowest of them:
P2/c; a 6.810, b 5.606, c 4.999, α 90.0, β 90.5, γ 90.0
K 2e 0.000 0.152 0.250
Al 4g 0.745 0.646 0.244
Al 2f 0.500 0.868 0.750
O 4g 0.326 0.626 0.599
O 4g 0.350 0.886 0.071
O 2e 0.000 0.328 0.750
K has 10 O at 2.66–2.96 Å; Al has 4 or 6 O at 1.75–1.95 Å.

The lowest states of the two searches for K2Al4O7, in the potential:
group  atoms  Å³/atom  meV/atom
C2/c      26    14.32       0.0
C2/c      26    14.32       0.0
C2        26    13.62       2.0
P-31m     13    10.67       4.2
P-31m     13    10.67       4.2
P-1       26    14.23      10.9
P-1       26    14.23      10.9
C2        13    13.62      11.9
C2        13    13.62      11.9
C2/c      26    14.18      13.0
C2/c      26    14.18      13.0
P1        52    14.37      27.8

The lowest of them:
C2/c; a 9.680, b 5.502, c 14.396, α 90.0, β 103.8, γ 90.0
K 8f 0.703 0.388 0.812
Al 8f 0.917 0.877 0.930
Al 8f 0.061 0.623 0.361
O 8f 0.031 0.643 0.632
O 8f 0.742 0.937 0.881
O 4e 0.000 0.761 0.250
O 8f 0.029 0.854 0.442
K has 8 O at 2.67–3.18 Å; Al has 4 O at 1.71–1.82 Å.

The lowest states of the two searches for K3Al11O18, in the potential:
group  atoms  Å³/atom  meV/atom
P1        32    12.12       0.0
P1        64    11.51       5.5
P1        32    12.03       6.1
P1        64    12.15       6.3
P1        32    11.27       7.2
P1        32    12.16       7.4
P1        32    12.01       7.7
P1        32    12.17       9.2
P1        64    11.99       9.3
P1        32    11.54      11.8
P1        64    11.40      13.8
P1        32    11.51      14.3

The lowest of them:
P1; a 5.458, b 5.477, c 14.978, α 93.3, β 93.2, γ 119.4
K 0.389 0.495 0.685
K 0.689 0.109 0.493
K 0.093 0.927 0.823
Al 0.422 0.336 0.320
Al 0.159 0.423 0.097
Al 0.903 0.761 0.131
Al 0.469 0.669 0.963
Al 0.729 0.164 0.696
Al 0.447 0.788 0.261
Al 0.771 0.328 0.911
Al 0.043 0.806 0.610
Al 0.457 0.141 0.081
Al 0.933 0.274 0.265
Al 0.982 0.817 0.386
O 0.090 0.066 0.064
O 0.289 0.401 0.216
O 0.615 0.681 0.363
O 0.863 0.473 0.646
O 0.552 0.034 0.975
O 0.103 0.170 0.364
O 0.605 0.530 0.888
O 0.285 0.819 0.145
O 0.099 0.649 0.308
O 0.818 0.367 0.143
O 0.595 0.151 0.309
O 0.788 0.910 0.213
O 0.365 0.982 0.677
O 0.100 0.508 0.980
O 0.078 0.801 0.495
O 0.835 0.215 0.812
O 0.544 0.544 0.063
O 0.859 0.970 0.644
K has 5 to 7 O at 2.58–3.15 Å; Al has 4 to 6 O at 1.70–2.07 Å.

The lowest states of the two searches for GdAl3O6, in the potential:
group  atoms  Å³/atom  meV/atom
C2/c      20    10.71       0.0
C2/c      20    10.71       0.0
C2/c      20    11.33       9.0
C2/c      20    10.43      10.8
C2/c      20    10.42      10.8
P21/c     40    11.42      12.3
P-1       20    11.40      12.3
P21       20    11.54      15.6
P21       20    11.54      15.6
P-1       20    11.21      27.5
P-1       40     9.48      28.9
P-1       40     9.48      28.9

The lowest of them:
C2/c; a 9.817, b 8.572, c 5.266, α 90.0, β 104.8, γ 90.0
Gd 4e 0.000 0.319 0.750
Al 8f 0.785 0.399 0.212
Al 4e 0.000 0.087 0.250
O 8f 0.601 0.413 0.120
O 8f 0.872 0.228 0.334
O 8f 0.860 0.472 0.971
Gd has 8 O at 2.36–2.50 Å; Al has 4 or 6 O at 1.74–2.00 Å.

The lowest states of the two searches for GdAl11O18, in the potential:
group  atoms  Å³/atom  meV/atom
P-1       60     9.78       0.0
P1        60     8.84       1.0
P1        60     8.83       5.6
P1        60     8.84       5.7
P1        60     8.84       5.8
P-1       60     8.95       7.8
P1        60     8.84       8.3
P3        30     8.84       8.4
P-1       60     9.81       9.0
P-1       60     9.81      10.0
P-1       60     9.07      11.2
P1        60     8.84      11.2

The lowest of them:
P-1; a 7.305, b 9.313, c 9.573, α 68.1, β 76.2, γ 84.7
Gd 2i 0.745 0.518 0.450
Al 2i 0.611 0.904 0.300
Al 2i 0.550 0.258 0.359
Al 2i 0.778 0.073 0.976
Al 2i 0.531 0.353 0.800
Al 2i 0.624 0.810 0.880
Al 2i 0.922 0.218 0.650
Al 2i 0.888 0.596 0.719
Al 2i 0.721 0.424 0.034
Al 2i 0.882 0.705 0.097
Al 2i 0.952 0.135 0.224
Al 2i 0.789 0.969 0.551
O 2i 0.560 0.166 0.961
O 2i 0.599 0.990 0.711
O 2i 0.699 0.298 0.652
O 2i 0.666 0.736 0.248
O 2i 0.513 0.446 0.367
O 2i 0.823 0.896 0.935
O 2i 0.459 0.702 0.832
O 2i 0.706 0.464 0.840
O 2i 0.637 0.853 0.494
O 2i 0.917 0.511 0.231
O 2i 0.928 0.315 0.063
O 2i 0.763 0.157 0.390
O 2i 0.987 0.048 0.610
O 2i 0.843 0.782 0.726
O 2i 0.682 0.616 0.044
O 2i 0.792 0.030 0.169
O 2i 0.043 0.803 0.167
O 2i 0.950 0.637 0.517
Gd has 7 O at 2.20–2.55 Å; Al has 4 or 6 O at 1.72–2.04 Å.

The lowest states of the two searches for KGdAl2O5, in the potential:
group  atoms  Å³/atom  meV/atom
P2/c      18    13.04       0.0
P2/c      18    13.05       0.0
P-1       27    13.19      24.4
C2        18    12.74      28.3
C2        18    12.74      28.3
Pmc21     18    12.97      29.7
Pmc21     18    12.96      29.7
Ima2      18    12.70      31.2
Ima2      18    12.70      31.2
C2        18    12.80      39.2
C2        18    12.80      39.2
Pnc2      18    12.66      50.4

The lowest of them:
P2/c; a 7.484, b 5.802, c 5.415, α 90.0, β 93.4, γ 90.0
K 2e 0.000 0.165 0.750
Gd 2f 0.500 0.194 0.750
Al 4g 0.769 0.658 0.730
O 4g 0.698 0.433 0.521
O 4g 0.671 0.096 0.098
O 2e 0.000 0.690 0.750
K has 10 O at 2.76–3.21 Å; Gd has 6 O at 2.29–2.43 Å; Al has 4 O at 1.73–1.79 Å.

The lowest states of the two searches for K2GdAl3O7, in the potential:
group  atoms  Å³/atom  meV/atom
Cc        26    13.58       0.0
Cc        26    13.28       1.6
C2        26    13.92       2.3
P-1       26    15.66       3.9
P1        26    14.25       4.5
P-1       26    15.56       5.0
P1        26    13.19       6.3
P1        26    13.25       7.0
Ima2      26    13.01      10.0
P1        26    13.31      20.8
P1        13    15.59      21.3
Cm        26    13.14      22.9

The lowest of them:
Cc; a 21.550, b 5.889, c 5.644, α 90.0, β 99.7, γ 90.0
K 4a 0.899 0.207 0.318
K 4a 0.565 0.219 0.918
Gd 4a 0.723 0.186 0.076
Al 4a 0.979 0.331 0.863
Al 4a 0.826 0.328 0.775
Al 4a 0.631 0.340 0.450
O 4a 0.548 0.665 0.907
O 4a 0.983 0.498 0.117
O 4a 0.808 0.476 0.034
O 4a 0.659 0.534 0.239
O 4a 0.778 0.090 0.777
O 4a 0.662 0.086 0.368
O 4a 0.903 0.222 0.811
K has 6 or 8 O at 2.53–3.09 Å; Gd has 5 O at 2.21–2.54 Å; Al has 4 O at 1.73–1.83 Å.

The lowest states of the two searches for KGd2Al3O8, in the potential:
group  atoms  Å³/atom  meV/atom
Pmc21     28    11.54       0.0
Ima2      28    11.53       1.4
Cmmm      28    11.54      12.0
Fmmm      28    11.54      13.3
P1        28    11.29      27.8
P1        28    13.60      31.9
P1        28    13.60      31.9
P1        28    11.29      32.5
P21       28    12.97      34.2
P1        28    11.60      39.4
P1        28    13.95      39.8
Pc        28    11.50      40.8

The lowest of them:
Pmc21; a 11.986, b 5.233, c 5.149, α 90.0, β 90.0, γ 90.0
K 2b 0.500 0.239 0.020
Gd 4c 0.195 0.232 0.018
Al 4c 0.647 0.256 0.520
Al 2a 0.000 0.321 0.466
O 2b 0.500 0.266 0.521
O 4c 0.129 0.194 0.541
O 2a 0.000 0.631 0.618
O 4c 0.681 0.998 0.769
O 4c 0.693 0.500 0.770
K has 12 O at 2.58–2.98 Å; Gd has 7 O at 2.30–2.59 Å; Al has 4 or 5 O at 1.73–1.91 Å.
